# A shear to the peak of the stress for S1: Eu3Nb4CrO16

Its self-consistent runs, the preliminary ones and those for corrections included. Energies and band edges depend on the program, functional, cutoff and k-points. A gap that is reported also takes in k-points off these meshes. This build of our DFT code has its own zero of energy, so its totals and levels can't be compared with an earlier build's, and its gaps can differ too
| Program | Functional | Cutoff (eV) | Cell | Å³/atom | k-points | Energy (eV) | Band edges on its mesh (eV) | Pressure (GPa) | Largest force (eV/Å) |
| --- | --- | --- | --- | --- | --- | --- | --- | --- | --- |
| Our DFT code | r2scan+rvv10 (spin) | 500 | Eu6Cr2Nb8O32 | 12.026 | 8 | −495.87253 | −4.2468 −4.1677 | 1.223 | 0.3708 |
| Our DFT code | r2scan+rvv10 (spin) | 500 | Eu6Cr2Nb8O32 | 12.062 | 28 | −495.94440 | −4.1193 −4.1081 | 0.000 | 0.0017 |
| Our DFT code | r2scan+rvv10 (spin) | 500 | Eu6Cr2Nb8O32 | 12.062 | 53 | −495.94440 | −4.1178 −4.1094 | 0.001 | 0.0017 |
| Our DFT code | r2scan+rvv10 (spin) | 500 | Eu6Cr2Nb8O32 | 12.062 | 44 | −495.92207 | −4.1049 −4.1015 | −0.070 | 0.0005 |
| Our DFT code | r2scan+rvv10 (spin) | 500 | Eu6Cr2Nb8O32 | 12.183 | 44 | −495.86225 |  | −1.797 | 0.0007 |
| Our DFT code | r2scan+rvv10 (spin) | 500 | Eu6Cr2Nb8O32 | 12.183 | 44 | −495.88530 |  | −1.432 | 0.0004 |
| Our DFT code | r2scan+rvv10 (spin) | 500 | Eu6Cr2Nb8O32 | 12.183 | 44 | −495.86450 |  | −1.821 | 0.0005 |
| Our DFT code | r2scan+rvv10 (spin) | 500 | Eu6Cr2Nb8O32 | 12.060 | 44 | −495.92240 | −4.1034 −4.1004 | −0.001 | 0.0008 |
| Our DFT code | r2scan+rvv10 (spin) | 500 | Eu6Cr2Nb8O32 | 12.051 | 44 | −495.60981 |  | 0.053 | 0.0008 |
| Our DFT code | r2scan+rvv10 (spin) | 500 | Eu6Cr2Nb8O32 | 12.049 | 44 | −495.61241 |  | −0.010 | 0.0009 |
| Our DFT code | r2scan+rvv10 (spin) | 500 | Eu6Cr2Nb8O32 | 12.047 | 44 | −495.61251 |  | 0.000 | 0.0005 |
| Our DFT code | r2scan+rvv10 (spin) | 500 | Eu6Cr2Nb8O32 | 12.031 | 44 | −495.88391 | −4.1061 −4.0863 | 0.481 | 0.0082 |
| Our DFT code | r2scan+rvv10 (spin) | 500 | Eu6Cr2Nb8O32 | 12.060 | 44 | −495.88819 | −4.1195 −4.1003 | −0.016 | 0.0069 |
| Our DFT code | r2scan+rvv10 (spin) | 500 | Eu6Cr2Nb8O32 | 12.059 | 44 | −495.88820 | −4.1191 −4.0999 | 0.006 | 0.0071 |
| Our DFT code | r2scan+rvv10 (spin) | 500 | Eu6Cr2Nb8O32 | 12.059 | 44 | −495.88820 | −4.1193 −4.1001 | −0.003 | 0.0068 |
| Our DFT code | r2scan+rvv10 (spin) | 500 | Eu6Cr2Nb8O32 | 12.053 | 44 | −495.81067 |  | −0.001 | 0.0009 |
| Our DFT code | r2scan+rvv10 (spin) | 500 | Eu6Cr2Nb8O32 | 12.055 | 44 | −495.81071 |  | 0.000 | 0.0018 |
| Our DFT code | r2scan+rvv10 (spin) | 500 | Eu6Cr2Nb8O32 | 12.039 | 44 | −495.79683 | −4.1245 −4.0989 | 0.352 | 0.0042 |
| Our DFT code | r2scan+rvv10 (spin) | 500 | Eu6Cr2Nb8O32 | 12.055 | 44 | −495.80116 | −4.1336 −4.1067 | −0.021 | 0.0105 |
| Our DFT code | r2scan+rvv10 (spin) | 500 | Eu6Cr2Nb8O32 | 12.054 | 44 | −495.80118 | −4.1331 −4.1063 | 0.002 | 0.0089 |
| Our DFT code | r2scan+rvv10 (spin) | 500 | Eu6Cr2Nb8O32 | 12.051 | 44 | −495.72152 |  | 0.002 | 0.0005 |
| Our DFT code | r2scan+rvv10 (spin) | 500 | Eu6Cr2Nb8O32 | 12.042 | 44 | −495.44234 |  | −0.025 | 0.0042 |
| Our DFT code | r2scan+rvv10 (spin) | 500 | Eu6Cr2Nb8O32 | 12.037 | 44 | −495.44382 |  | −0.003 | 0.0056 |
